# A search for the voltage window for F3-1: YbVPSe2NO13

Its self-consistent runs, the preliminary ones and those for corrections included. Energies and band edges depend on the cutoff and k-points, and different programs and functionals share no zero
| Program | Functional | Cutoff (eV) | Cell | Å³/atom | k-points | Energy (eV) | Pressure (GPa) | Largest force (eV/Å) |
| --- | --- | --- | --- | --- | --- | --- | --- | --- |
| VASP | r2scan+rvv10 (spin) | 500 | Se8O16 | 15.414 | 7 | −223.52324 |  | 0.1769 |
| VASP | r2scan+rvv10 | 600 | Se8O16 | 14.462 | 5 | −223.63395 | 0.028 | 0.0123 |
| VASP | r2scan+rvv10 | 600 | Se8O16 | 14.462 | 12 | −223.63981 | 0.015 | 0.0177 |
| VASP | r2scan+rvv10 (spin) | 500 | V4N12O40 | 12.907 | 5 | −446.52549 |  | 1.1079 |
| VASP | r2scan+rvv10 | 600 | V4N12O40 | 12.231 | 4 | −447.01261 | −0.074 | 0.0337 |
| VASP | r2scan+rvv10 | 600 | V4N12O40 | 12.231 | 15 | −447.01324 | −0.182 | 0.0351 |
| VASP | r2scan+rvv10 (spin) | 500 | Yb2P2O8 | 11.433 | 9 | −170.47755 |  | 0.0409 |
| VASP | r2scan+rvv10 (spin) | 600 | Yb2P2O8 | 11.539 | 13 | −170.53058 | −0.226 | 0.0017 |
| VASP | r2scan+rvv10 | 500 | Yb2P2O8 | 11.539 | 18 | −169.64162 |  | 0.0895 |
| VASP | r2scan+rvv10 (spin) | 500 | Yb2P2O8 | 11.539 | 18 | −170.47937 |  | 0.0200 |
| VASP | r2scan+rvv10 (spin) | 500 | Yb2P2O8 | 11.539 | 18 | −170.44489 |  | 0.0644 |
| VASP | r2scan+rvv10 (spin) | 500 | Yb4P4O16 | 11.539 | 23 | −341.92219 |  | 0.1744 |
| VASP | r2scan+rvv10 (spin) | 500 | Yb2P2O8 | 11.539 | 22 | −170.45830 |  | 0.0554 |
| VASP | r2scan+rvv10 (spin) | 500 | Yb4P4O16 | 11.539 | 18 | −341.31898 |  | 0.2197 |
| VASP | r2scan+rvv10 (spin) | 500 | Yb2P2O8 | 11.539 | 17 | −170.45921 |  | 0.0581 |
| VASP | r2scan+rvv10 (spin) | 500 | Yb4P4O16 | 11.539 | 23 | −341.33328 |  | 0.2199 |
| VASP | r2scan+rvv10 (spin) | 500 | Yb2P2O8 | 11.537 | 18 | −170.88971 |  | 0.8649 |
| VASP | r2scan+rvv10 (spin) | 500 | Yb2P2O8 | 11.539 | 13 | −170.47955 |  | 0.0193 |
| VASP | r2scan+rvv10 (spin) | 500 | Yb2P2O8 | 11.537 | 18 | −170.61667 |  | 0.1319 |
| VASP | r2scan+rvv10 (spin) | 500 | Yb2P2O8 | 11.537 | 18 | −170.62223 |  | 1.0166 |
| VASP | r2scan+rvv10 (spin) | 500 | Yb2P2O8 | 11.537 | 18 | −170.96062 |  | 0.1716 |
| VASP | r2scan+rvv10 (spin) | 600 | Yb2P2O8 | 11.454 | 11 | −170.73038 | 0.022 | 0.0114 |
| VASP | r2scan+rvv10 (spin) | 600 | Yb2P2O8 | 11.454 | 30 | −170.73061 | 0.032 | 0.0116 |
| VASP | r2scan+rvv10 (spin) | 500 | Yb2P2O8 | 11.454 | 18 | −170.92429 |  | 0.4986 |
| VASP | r2scan+rvv10 (spin) | 500 | Yb2P2O8 | 11.454 | 18 | −170.67886 |  | 0.0282 |
| VASP | r2scan+rvv10 (spin) | 500 | Yb4P4O16 | 11.454 | 12 | −341.35345 |  | 0.0280 |
| VASP | r2scan+rvv10 (spin) | 500 | Yb2P2O8 | 11.454 | 17 | −170.68094 |  | 0.0262 |
| VASP | r2scan+rvv10 (spin) | 500 | Yb4P4O16 | 11.454 | 14 | −341.91514 |  | 0.2074 |
| VASP | r2scan+rvv10 (spin) | 600 | Yb4P4O16 | 11.451 | 8 | −342.03064 | 0.131 | 0.0205 |
| VASP | r2scan+rvv10 (spin) | 500 | V8Se8O36 | 13.667 | 5 | −536.33829 |  | 0.9988 |
| VASP | r2scan+rvv10 | 600 | V8Se8O36 | 12.947 | 4 | −536.77499 | 0.012 | 0.0048 |
| VASP | r2scan+rvv10 | 600 | V8Se8O36 | 12.947 | 14 | −536.77583 | 0.014 | 0.0055 |
| VASP | r2scan+rvv10 (spin) | 500 | Li2N2O6 | 9.478 | 13 | −71.46909 |  | 0.1418 |
| VASP | r2scan+rvv10 | 600 | Li2N2O6 | 9.217 | 10 | −71.52427 | 0.032 | 0.0061 |
| VASP | r2scan+rvv10 | 600 | Li2N2O6 | 9.217 | 32 | −71.52424 | −0.195 | 0.0064 |
| VASP | r2scan+rvv10 (spin) | 500 | Li12Se6O24 | 12.697 | 6 | −339.00778 |  | 0.1362 |
| VASP | r2scan+rvv10 | 600 | Li12Se6O24 | 12.351 | 4 | −339.12409 | −0.048 | 0.0181 |
| VASP | r2scan+rvv10 | 600 | Li12Se6O24 | 12.351 | 12 | −339.12353 | −0.157 | 0.0180 |
| VASP | r2scan+rvv10 (spin) | 500 | V8Se12O44 | 13.861 | 4 | −648.14476 |  | 1.1812 |
| VASP | r2scan+rvv10 | 600 | V8Se12O44 | 13.383 | 3 | −648.58981 | 0.015 | 0.0076 |
| VASP | r2scan+rvv10 | 600 | V8Se12O44 | 13.383 | 10 | −648.59367 | −0.032 | 0.0050 |
